# Optical properties: Sc3Si2As3F32, polymorph S6

The nominal charges in Sc3Si2As3F32 are Sc +3, Si +4, As +5 and F -1.

Optical properties of Sc3Si2As3F32 in polymorph S6
Structure: S6 (P1), 40 atoms
Method: independent electrons in r²SCAN+rVV10, shifted by 1.77 eV to HSE06's gap
Left out: excitons, local fields (not in the ±; a field response has them), transitions that need a phonon, spin–orbit coupling in the spectrum, bands over 31 eV up
Not in the ±: HSE06's gap may not have fully settled, as a run with more cycles gives a slightly different one


VASP, static dielectric tensor before the shift
     E(ev)        X           Y           Z          XY          YZ          ZX
    0.000000    1.943965    1.960748    1.919387   -0.013338   -0.010036   -0.001410

VASP, HSE06's levels at the band edges (eV)
 k-point     5 :       0.0000    0.0000    0.5000
  band No.  band energies     occupation
    154      -4.4933      2.00000
    155      -4.3708      2.00000
    156       3.4437      0.00000
    157       3.7964      0.00000
 k-point     1 :       0.0000    0.0000    0.0000
  band No.  band energies     occupation
    154      -4.4918      2.00000
    155      -4.3724      2.00000
    156       3.3890      0.00000
    157       3.6888      0.00000

Direct transitions in r²SCAN+rVV10, with oscillator strengths f along x, y, z
lowest: 5.989 eV at Γ, (F p 100%) → (F p 36%, As s 29% and Sc d 24%), f = 0.0002, 0.0000, 0.0001
no single one among the 20 lowest at each point (from at most the 11 highest filled bands to at most the 7 lowest empty ones) has f ≥ 0.05

First and highest prominent peaks of the mean ε₂ below 18 eV
9.52 eV: 1.23, F p → Sc d 64% and F p → F p 19%
12.68 eV: 1.77, F p → Sc d 47% and F p → F p 19%
13.58 eV: 1.54, F p → Sc d 30% and F p → F p 26%

Colour of daylight after 10 µm (CIELAB)
after the shift: L* 100, a* 0, b* 0
with no shift: L* 100, a* 0, b* 0

Values (± is the change between k-meshes, and at least the last digit)
Gap in r²SCAN+rVV10 (eV): 5.99
Gap in HSE06 (eV): 7.76 ± 0.01
Least direct gap after the shift (eV): 7.76 ± 0.01
Mean electronic permittivity after the shift: 1.83 ± 0.03
Most that the missing bands could add to it, by the sum rule: 0.47
Mean permittivity with no shift: 1.94
Mean index at 589 nm: 1.361 ± 0.010
Birefringence at 589 nm without local fields: 0.017 ± 0.001
Abbe number: 79 ± 1
Energy at which absorption first reaches 1 per µm (eV): 8.32 ± 0.02
Absorption 0.5 eV above the least direct gap (1/µm): 0.3 ± 0.1
Exciton's radius in the hydrogen model (Å): 0.4 (under the model's least radius, 8; binding: no value)



Wall time and hardware
Rough PBE steps, only to start the orbitals (for the spectrum), in VASP at 600 eV, 40 atoms of S6 (P1), 10 k-points, 192 bands: 180 s on 16 CPU cores (AMD EPYC)
r²SCAN+rVV10, self-consistent (for the spectrum), in VASP at 600 eV, 40 atoms of S6 (P1), 10 k-points, 192 bands: 252 s on 16 CPU cores (AMD EPYC)
r²SCAN+rVV10, dielectric function at the held density (for the spectrum), in VASP at 600 eV, 40 atoms of S6 (P1), 5 k-points, 328 bands: 204 s on 16 CPU cores (AMD EPYC)
r²SCAN+rVV10, dielectric function at the held density (for the spectrum), in VASP at 600 eV, 40 atoms of S6 (P1), 20 k-points, 336 bands: 840 s on 16 CPU cores (AMD EPYC)
r²SCAN+rVV10, dipoles at single k-points at the held density (for the spectrum), in VASP at 600 eV, 40 atoms of S6 (P1), 2 k-points, 208 bands: 106 s on 16 CPU cores (AMD EPYC)
Rough PBE steps, only to start the orbitals (for HSE06's gap), in VASP at 500 eV, 40 atoms of S6 (P1), 8 k-points, 191 bands: 161 s on 16 CPU cores (Intel(R) Xeon(R) Processor)
r²SCAN, self-consistent (for HSE06's gap), in VASP at 500 eV, 40 atoms of S6 (P1), 8 k-points, 191 bands: 155 s on 16 CPU cores (Intel(R) Xeon(R) Processor)
r²SCAN, continued with the band edges' points (for HSE06's gap), in VASP at 500 eV, 40 atoms of S6 (P1), 8 k-points, 191 bands: 161 s on 16 CPU cores (Intel(R) Xeon(R) Processor)
HSE06, self-consistent from converged r²SCAN orbitals (for HSE06's gap), in VASP at 500 eV, 40 atoms of S6 (P1), 8 k-points, 176 bands: 2824 s on 16 CPU cores (Intel(R) Xeon(R) Processor)
Rough PBE steps, only to start the orbitals (for the error bar of HSE06's gap), in VASP at 500 eV, 40 atoms of S6 (P1), 4 k-points, 191 bands: 95 s on 16 CPU cores (AMD EPYC)
r²SCAN, self-consistent (for the error bar of HSE06's gap), in VASP at 500 eV, 40 atoms of S6 (P1), 4 k-points, 191 bands: 124 s on 16 CPU cores (AMD EPYC)
r²SCAN, continued with the band edges' points (for the error bar of HSE06's gap), in VASP at 500 eV, 40 atoms of S6 (P1), 5 k-points, 192 bands: 257 s on 16 CPU cores (AMD EPYC)
HSE06, self-consistent from converged r²SCAN orbitals (for the error bar of HSE06's gap), in VASP at 500 eV, 40 atoms of S6 (P1), 5 k-points, 176 bands: 1917 s on 16 CPU cores (AMD EPYC)

Further known sources of error: the limited number of empty bands; the electrons' incomplete convergence.
